# A search for the whole electrode reaction for F1-1: LiLaYGe3Se9Cl

Its self-consistent runs, the preliminary ones and those for corrections included. Energies and band edges depend on the cutoff and k-points, and different programs and functionals share no zero
| Program | Functional | Cutoff (eV) | Cell | Å³/atom | k-points | Energy (eV) | Pressure (GPa) | Largest force (eV/Å) |
| --- | --- | --- | --- | --- | --- | --- | --- | --- |
| VASP | r2scan+rvv10 (spin) | 500 | La2Cl6 | 26.934 | 9 | −115.72339 |  | 0.0185 |
| VASP | r2scan+rvv10 | 600 | La2Cl6 | 26.326 | 9 | −115.74468 | 0.007 | 0.0037 |
| VASP | r2scan+rvv10 | 600 | La2Cl6 | 26.326 | 16 | −115.74474 | 0.091 | 0.0021 |
| VASP | r2scan+rvv10 (spin) | 500 | Li1Cl1 | 16.998 | 10 | −14.03082 |  | 0.0000 |
| VASP | r2scan+rvv10 | 600 | Li1Cl1 | 16.451 | 10 | −14.03993 | −0.006 | 0.0000 |
| VASP | r2scan+rvv10 | 600 | Li1Cl1 | 16.451 | 35 | −14.04104 | 0.012 | 0.0000 |
| VASP | r2scan+rvv10 (spin) | 500 | Ge2Se4 | 28.101 | 6 | −85.32392 |  | 0.0146 |
| VASP | r2scan+rvv10 | 600 | Ge2Se4 | 28.296 | 5 | −85.18524 | 0.009 | 0.0044 |
| VASP | r2scan+rvv10 | 600 | Ge2Se4 | 28.296 | 18 | −85.31183 | −0.188 | 0.1117 |
| VASP | r2scan+rvv10 (spin) | 500 | La2Y6Se12 | 27.485 | 6 | −393.85164 |  | 0.0725 |
| VASP | r2scan+rvv10 | 600 | La2Y6Se12 | 27.015 | 5 | −393.87517 | −0.002 | 0.0133 |
| VASP | r2scan+rvv10 | 600 | La2Y6Se12 | 27.015 | 18 | −393.91527 | −0.002 | 0.0224 |
| VASP | r2scan+rvv10 (spin) | 500 | La6Li2Ge2Se14 | 25.807 | 4 | −451.52293 |  | 0.0803 |
| VASP | r2scan+rvv10 | 600 | La6Li2Ge2Se14 | 25.298 | 4 | −451.55085 | 0.078 | 0.0029 |
| VASP | r2scan+rvv10 | 600 | La6Li2Ge2Se14 | 25.298 | 9 | −451.56364 | 0.381 | 0.0051 |
| VASP | r2scan+rvv10 (spin) | 500 | Li30Ge8 | 15.769 | 3 | −242.70577 |  | 0.0355 |
| VASP | r2scan+rvv10 | 600 | Li30Ge8 | 15.877 | 4 | −242.95756 | 0.030 | 0.0120 |
| VASP | r2scan+rvv10 | 600 | Li30Ge8 | 15.877 | 10 | −242.91018 | −0.058 | 0.0190 |
| VASP | r2scan+rvv10 (spin) | 500 | Li2Se1 | 17.959 | 10 | −26.54861 |  | 0.0000 |
| VASP | r2scan+rvv10 | 600 | Li2Se1 | 17.710 | 8 | −26.54874 | −0.004 | 0.0000 |
| VASP | r2scan+rvv10 | 600 | Li2Se1 | 17.710 | 20 | −26.55889 | −0.231 | 0.0000 |
| VASP | r2scan+rvv10 (spin) | 500 | Li3La3Ge3 | 23.558 | 9 | −147.24361 |  | 0.0288 |
| VASP | r2scan+rvv10 | 600 | Li3La3Ge3 | 23.650 | 9 | −147.26287 | 0.045 | 0.0033 |
| VASP | r2scan+rvv10 | 600 | Li3La3Ge3 | 23.650 | 20 | −147.29672 | −0.048 | 0.0132 |
| VASP | r2scan+rvv10 | 600 | Li3La3Ge3 | 23.650 | 16 | −147.29519 | −0.064 | 0.0133 |
| VASP | r2scan+rvv10 (spin) | 500 | Li3Y3Ge3 | 20.484 | 9 | −120.18389 |  | 0.0092 |
| VASP | r2scan+rvv10 | 600 | Li3Y3Ge3 | 20.287 | 9 | −120.21311 | −0.032 | 0.0087 |
| VASP | r2scan+rvv10 | 600 | Li3Y3Ge3 | 20.300 | 9 | −120.21376 | −0.141 | 0.0039 |
| VASP | r2scan+rvv10 (spin) | 500 | Li3Y3Ge3 | 20.300 | 25 | −120.21516 |  | 0.0362 |
| VASP | r2scan+rvv10 | 500 | Li3Y3Ge3 | 20.300 | 25 | −120.21516 |  | 0.0363 |
| VASP | r2scan+rvv10 | 600 | Li3Y3Ge3 | 20.300 | 42 | −120.24394 | −0.318 | 0.0134 |
